# A pull to the peak of the stress for S3: Sr5Ge2Cl2

Its self-consistent runs, the preliminary ones and those for corrections included. Energies and band edges depend on the cutoff and k-points, and different programs and functionals share no zero. A gap that is reported also takes in k-points off these meshes
| Program | Functional | Cutoff (eV) | Cell | Å³/atom | k-points | Energy (eV) | Band edges on its mesh (eV) | Pressure (GPa) | Largest force (eV/Å) |
| --- | --- | --- | --- | --- | --- | --- | --- | --- | --- |
| Our DFT code | r2scan+rvv10 | 500 | Sr20Ge8Cl8 | 30.950 | 9 | −114198.85271 | 7.7792 8.1771 | −0.002 | 0.0013 |
| Our DFT code | r2scan+rvv10 | 500 | Sr20Ge8Cl8 | 30.950 | 17 | −114198.86017 | 7.7788 8.1770 | −0.001 | 0.0019 |
| Our DFT code | r2scan+rvv10 | 500 | Sr20Ge8Cl8 | 31.085 | 14 | −114198.84888 | 7.7385 8.0997 | −0.064 | 0.0002 |
| Our DFT code | r2scan+rvv10 | 500 | Sr20Ge8Cl8 | 31.429 | 14 | −114198.82794 | 7.6482 7.9856 | −0.484 | 0.0002 |
| Our DFT code | r2scan+rvv10 | 500 | Sr20Ge8Cl8 | 31.360 | 14 | −114198.82344 | 7.6345 8.0036 | −0.377 | 0.0002 |
| Our DFT code | r2scan+rvv10 | 500 | Sr20Ge8Cl8 | 31.083 | 14 | −114198.83933 | 7.7374 8.1003 | −0.060 | 0.0004 |
| Our DFT code | r2scan+rvv10 | 500 | Sr20Ge8Cl8 | 31.105 | 14 | −114198.85010 | 7.7383 8.0938 | −0.094 | 0.0003 |
| Our DFT code | r2scan+rvv10 | 500 | Sr20Ge8Cl8 | 31.553 | 14 | −114198.70916 | 7.6112 7.8573 | −0.355 | 0.0001 |
| Our DFT code | r2scan+rvv10 | 500 | Sr20Ge8Cl8 | 31.562 | 14 | −114198.70925 | 7.6072 7.8542 | −0.363 | 0.0012 |
| Our DFT code | r2scan+rvv10 | 500 | Sr20Ge8Cl8 | 32.132 | 14 | −114198.27008 | 7.4211 7.5622 | −0.682 | 0.0003 |
| Our DFT code | r2scan+rvv10 | 500 | Sr20Ge8Cl8 | 32.168 | 14 | −114198.27037 | 7.4096 7.5504 | −0.717 | 0.0010 |
| Our DFT code | r2scan+rvv10 | 500 | Sr20Ge8Cl8 | 32.733 | 14 | −114197.55749 | 7.2054 7.2729 | −1.006 | 0.0008 |
| Our DFT code | r2scan+rvv10 | 500 | Sr20Ge8Cl8 | 32.733 | 26 | −114197.56051 | 7.2053 7.2729 | −1.005 | 0.0010 |
| Our DFT code | r2scan+rvv10 | 500 | Sr20Ge8Cl8 | 32.801 | 26 | −114197.56156 | 7.1849 7.2516 | −1.061 | 0.0002 |
| Our DFT code | r2scan+rvv10 | 500 | Sr20Ge8Cl8 | 33.397 | 26 | −114196.60303 | 6.9680 6.9734 | −1.313 | 0.0029 |
| Our DFT code | r2scan+rvv10 | 500 | Sr20Ge8Cl8 | 33.476 | 26 | −114196.60471 | 6.9452 6.9489 | −1.365 | 0.0007 |
| Our DFT code | r2scan+rvv10 | 500 | Sr20Ge8Cl8 | 34.119 | 26 | −114195.46132 | 6.6617 6.7298 | −1.436 | 0.0031 |
| Our DFT code | r2scan+rvv10 | 500 | Sr20Ge8Cl8 | 34.273 | 26 | −114195.50258 | 6.6152 6.6655 | −1.440 | 0.0013 |
| Our DFT code | r2scan+rvv10 | 500 | Sr20Ge8Cl8 | 34.421 | 26 | −114195.56012 | 6.5784 6.5843 | −1.441 | 0.0034 |
| Our DFT code | r2scan+rvv10 | 500 | Sr20Ge8Cl8 | 34.319 | 26 | −114195.56964 | 6.6016 6.6186 | −1.382 | 0.0037 |
| Our DFT code | r2scan+rvv10 | 500 | Sr20Ge8Cl8 | 34.089 | 26 | −114195.58038 | 6.6441 6.7112 | −1.258 | 0.0047 |
| Our DFT code | r2scan+rvv10 | 500 | Sr20Ge8Cl8 | 34.093 | 26 | −114195.58066 | 6.6427 6.7112 | −1.263 | 0.0072 |
| Our DFT code | r2scan+rvv10 | 500 | Sr20Ge8Cl8 | 33.142 | 26 | −114197.11124 | 7.0629 7.0986 | −1.228 | 0.0025 |
| Our DFT code | r2scan+rvv10 | 500 | Sr20Ge8Cl8 | 33.800 | 26 | −114196.06906 | 6.7992 6.8054 | −1.337 | 0.0028 |
| Our DFT code | r2scan+rvv10 | 500 | Sr20Ge8Cl8 | 33.849 | 26 | −114196.07027 | 6.7843 6.7874 | −1.359 | 0.0012 |
| Our DFT code | r2scan+rvv10 | 500 | Sr20Ge8Cl8 | 33.310 | 26 | −114196.86450 | 7.0032 7.0239 | −1.298 | 0.0063 |
